# The filling of voids for S777: Na2Cu4TeCl8

Its self-consistent runs, the preliminary ones and those for corrections included. Energies and band edges depend on the cutoff and k-points, and different programs and functionals share no zero
| Program | Functional | Cutoff (eV) | Cell | Å³/atom | k-points | Energy (eV) | Pressure (GPa) | Largest force (eV/Å) |
| --- | --- | --- | --- | --- | --- | --- | --- | --- |
| VASP | r2scan+rvv10 (spin) | 600 | Na2Cu4Te1Cl8 | 21.652 | 14 | −135.24730 | 0.011 | 0.0039 |
| VASP | r2scan+rvv10 (spin) | 500 | Na2Cu5Te1Cl8 | 20.634 | 10 | −145.78496 |  | 0.5731 |
| VASP | r2scan+rvv10 (spin) | 600 | Na2Cu5Te1Cl8 | 21.068 | 14 | −145.90518 | −0.025 | 0.0162 |
| VASP | r2scan+rvv10 (spin) | 500 | Na2Cu5Te1Cl8 | 21.140 | 10 | −145.45417 |  | 1.2123 |
| VASP | r2scan+rvv10 (spin) | 600 | Na2Cu5Te1Cl8 | 21.349 | 14 | −145.65857 | −0.009 | 0.0301 |
| VASP | r2scan+rvv10 (spin) | 500 | Na2Cu5Te1Cl8 | 21.068 | 10 | −145.92265 |  | 0.0693 |
| VASP | r2scan+rvv10 (spin) | 600 | Na2Cu5Te1Cl8 | 21.052 | 37 | −145.93268 | −0.016 | 0.0069 |
| VASP | r2scan+rvv10 | 500 | Na2Cu5Te1Cl8 | 21.052 | 28 | −145.78333 |  | 0.1303 |
| VASP | r2scan+rvv10 (spin) | 500 | Na2Cu5Te1Cl8 | 21.052 | 28 | −145.92237 |  | 0.0159 |
| VASP | r2scan+rvv10 (spin) | 500 | Na2Cu5Te1Cl8 | 21.052 | 28 | −145.92239 |  | 0.0154 |
| VASP | r2scan+rvv10 (spin) | 500 | Na2Cu5Te1Cl8 | 21.052 | 28 | −145.89408 |  | 0.0450 |
| VASP | r2scan+rvv10 (spin) | 500 | Na4Cu10Te2Cl16 | 21.052 | 16 | −291.79818 |  | 0.0376 |
| VASP | r2scan+rvv10 (spin) | 500 | Na2Cu5Te1Cl8 | 21.052 | 28 | −145.92289 |  | 0.0154 |
| VASP | r2scan+rvv10 (spin) | 500 | Na2Cu5Te1Cl8 | 21.052 | 28 | −145.92006 |  | 0.0172 |
| VASP | r2scan+rvv10 (spin) | 500 | Na2Cu5Te1Cl8 | 21.052 | 28 | −145.92239 |  | 0.0163 |
| VASP | r2scan+rvv10 (spin) | 600 | Na2Cu5Te1Cl8 | 21.052 | 73 | −145.92931 | 0.087 | 0.0122 |
| VASP | r2scan+rvv10 (spin) | 600 | Na2Cu5Te1Cl8 | 21.052 | 82 | −145.92937 | 0.054 | 0.0138 |
| VASP | r2scan+rvv10 (spin) | 600 | Na4Cu10Te2Cl16 | 21.052 | 41 | −291.81840 | 0.053 | 0.0319 |
| VASP | r2scan+rvv10 (spin) | 500 | Cl4Cu3 | 20.841 | 8 | −59.62369 |  | 0.0148 |
| VASP | r2scan+rvv10 | 600 | Cl4Cu3 | 20.210 | 12 | −59.58396 | −0.015 | 0.0041 |
| VASP | r2scan+rvv10 (spin) | 500 | Cl4Cu3 | 20.210 | 18 | −59.60930 |  | 0.0197 |
| VASP | r2scan+rvv10 | 500 | Cl4Cu3 | 20.210 | 18 | −59.59861 |  | 0.0186 |
| VASP | r2scan+rvv10 (spin) | 500 | Cl4Cu3 | 20.210 | 18 | −59.60930 |  | 0.0210 |
| VASP | r2scan+rvv10 (spin) | 500 | Cl4Cu3 | 20.210 | 21 | −59.60930 |  | 0.0203 |
| VASP | r2scan+rvv10 (spin) | 600 | Cl4Cu3 | 20.210 | 48 | −59.61347 | 0.206 | 0.0221 |
| VASP | r2scan+rvv10 (spin) | 500 | Na1Cl1 | 21.943 | 10 | −13.30872 |  | 0.0000 |
| VASP | r2scan+rvv10 | 600 | Na1Cl1 | 21.407 | 8 | −13.31157 | 0.001 | 0.0000 |
| VASP | r2scan+rvv10 | 600 | Na1Cl1 | 21.407 | 22 | −13.31333 | 0.087 | 0.0000 |
| VASP | r2scan+rvv10 (spin) | 500 | Cu14Te8 | 19.581 | 6 | −351.24076 |  | 0.0923 |
| VASP | r2scan+rvv10 | 600 | Cu14Te8 | 19.328 | 7 | −351.19745 | 0.057 | 0.0052 |
| VASP | r2scan+rvv10 (spin) | 500 | Cu14Te8 | 19.328 | 14 | −351.20695 |  | 0.0463 |
| VASP | r2scan+rvv10 | 500 | Cu14Te8 | 19.328 | 14 | −351.20696 |  | 0.0451 |
| VASP | r2scan+rvv10 | 600 | Cu14Te8 | 19.328 | 24 | −351.13710 | −0.058 | 0.0392 |
| VASP | r2scan+rvv10 (spin) | 500 | Cu4Te8Cl4 | 28.560 | 6 | −272.89947 |  | 0.1284 |
| VASP | r2scan+rvv10 | 600 | Cu4Te8Cl4 | 27.335 | 6 | −272.97603 | −0.026 | 0.0181 |
| VASP | r2scan+rvv10 | 600 | Cu4Te8Cl4 | 27.335 | 26 | −272.97171 | −0.023 | 0.0174 |
| VASP | r2scan+rvv10 | 600 | Cu4Te8Cl4 | 27.335 | 18 | −272.97250 | −0.023 | 0.0173 |
| VASP | r2scan+rvv10 (spin) | 600 | Na2Cu5Te1Cl8 | 21.052 | 82 | −145.92937 | 0.047 | 0.0140 |
